# Powder patterns and thermal motion: Ga3CoCl6, polymorph S8

DFT here is VASP in r²SCAN+rVV10.

The nominal charges in Ga3CoCl6 are Ga +1, Co +3 and Cl -1.

Conventional cell of polymorph S8 at 300 K, from DFT's static cell and the learned potential's expansion by zero-point and thermal motion together
Polymorph S8's values are those of ordering S8 (P1, 40 atoms) alone. It stands for 100% of the weight at 300 K, which is its own and that of any other orderings that weren't calculated and are assigned to it. It is periodic, so disorder among the sites isn't included.
| Space group | a (Å) | b | c | α (°) | β | γ |
| --- | --- | --- | --- | --- | --- | --- |
| P1 | 10.175 | 10.698 | 10.900 | 63.5 | 82.7 | 67.2 |

Its highest X-ray peaks from 2θ = 3.1° to 70°, simulated for a wavelength of 1.5406 Å and lines 0.12° wide, each given by the reflection that adds the most at its top, and how far the learned potential's own cell would shift that
| h k l | d (Å) | 2θ (°) | Peak's height (highest = 100) | Shift in 2θ (°) |
| --- | --- | --- | --- | --- |
| 1 0 0 | 9.366 | 9.44 | 58 | 0.00 |
| 0 1 0 | 8.885 | 9.95 | 96 | −0.02 |
| 1 1 1 | 7.706 | 11.47 | 55 | −0.01 |
| 1 0 −1 | 6.947 | 12.73 | 100 | −0.02 |
| 1 2 1 | 5.281 | 16.77 | 27 | −0.04 |
| 3 0 −2 | 2.697 | 33.19 | 42 | −0.03 |

Mean square displacements in S8 at 300 K, in the learned potential (Å²)
| Cl | Co | Ga |
| --- | --- | --- |
| 0.0279 | 0.0159 | 0.0167 |

Limits and warnings
Texture, absorption, anomalous scattering and diffuse scattering are left out.
Each ordering is periodic, so lines that come only from its order would be weaker, broader or absent in a disordered sample.
The neutron pattern is the nuclei's alone, with no magnetic lines.
In S8 45% of the rms force at 600 K isn't harmonic, so its values at that temperature and above are rough.
For Cl in S8 40% of the rms force isn't harmonic at 300 K, so that element's motion is rough from there.
No separate long-range electric term is added to the phonons, so the splitting of longitudinal from transverse optical modes is missing at Γ and rough near it.
Fluorescence from Co would raise the background at this wavelength (copper Kα₁).
